# Inelastic neutron scattering: TiMn2Se4O2, polymorph S15

The nominal charges in TiMn2Se4O2 are Ti +4, Mn +4, Se -2 and O -2.

Inelastic neutron scattering of polymorph S15: peaks of a powder's coherent one-phonon spectrum at 20 K, from the learned potential's phonons, averaged over Q from 2 to 10 1/Å
A peak is a bin, 1.30 meV wide, that stands over three combined standard errors above the dip between it and any higher one. The search starts after the first bin that lies wholly above 0.1 THz, and at most the ten highest are listed.
| Energy (meV) | THz | S (fm² per meV and atom) | Standard error of S over ten batches of directions |
| --- | --- | --- | --- |
| 7.2 | 1.73 | 0.2176 | ±0.0036 |
| 20.2 | 4.88 | 0.0835 | ±0.0012 |
| 25.4 | 6.14 | 0.0608 | ±0.0016 |
| 29.3 | 7.09 | 0.0559 | ±0.0008 |
| 39.7 | 9.60 | 0.0149 | ±0.0007 |
| 44.9 | 10.86 | 0.0226 | ±0.0008 |
| 51.4 | 12.44 | 0.0176 | ±0.0004 |
| 56.7 | 13.70 | 0.0153 | ±0.0006 |
| 87.9 | 21.26 | 0.0096 | ±0.0004 |
| 95.7 | 23.15 | 0.0150 | ±0.0004 |

Limits and warnings
The bars cover the sampling alone. Incoherent scattering, absorption, scattering by several phonons and the modes' widths are left out, as is which Q and E an instrument can reach.
In S15 47% of the rms force at 600 K isn't harmonic, so its values at that temperature and above are rough.
No separate long-range electric term is added to the phonons, so the splitting of longitudinal from transverse optical modes is missing at Γ and rough near it.
The potential has no spins, and magnetic scattering is left out.

Wall time and hardware
The phonons, the pair distributions and the neutron spectra together, in the learned potential, for S15 (18 atoms in the cell): 22 s on one H100 and 20 CPU cores, both shared with up to five other calculations.
